# Local structure and the atoms' vibrations: VBSO3, polymorph S65

The nominal charges in VBSO3 are V +5, B +3, S -2 and O -2.

Local structure and the atoms' vibrations of polymorph S65: near contacts, from the learned potential's harmonic phonons
| Pair | Contacts in the primitive cell | Mean length (Å) | Static variance (Å²) | Thermal σ² at 20 K (Å²) | At 300 K | Range of lengths (Å) | Range of σ² at 300 K |
| --- | --- | --- | --- | --- | --- | --- | --- |
| B–O | 12 | 1.372 | 0.0005 | 0.0022 | 0.0022 | 1.333 to 1.397 | 0.0020 to 0.0024 |
| V–O | 18 | 1.928 | 0.0122 | 0.0025 | 0.0032 | 1.714 to 2.085 | 0.0022 to 0.0046 |
| S–S | 2 | 1.963 | 0.0000 | 0.0017 | 0.0019 | 1.963 to 1.963 | 0.0019 to 0.0019 |
| V–S | 4 | 2.413 | 0.0024 | 0.0027 | 0.0048 | 2.365 to 2.462 | 0.0038 to 0.0058 |

The atoms' vibrations in S65, where β is the reduced partition function ratio for a nominal isotope one unit heavier than the element's mean mass
| Element | Kinetic energy at 300 K (meV) | Mean force constant (N/m) | 1000 ln β per mass unit at 300 K | At 600 K |
| --- | --- | --- | --- | --- |
| B | 88.14 | 606 | 161.67 | 51.33 |
| O | 60.17 | 347 | 48.68 | 14.37 |
| S | 45.51 | 188 | 7.88 | 2.10 |
| V | 47.99 | 408 | 6.86 | 1.83 |

Limits and warnings
The motion is harmonic, so the peaks are symmetric. These values have no error bar of their own.
The potential has no spins, so magnetic order, its heat capacity and its coupling to the lattice are left out.
No separate long-range electric term is added to the phonons, so the splitting of longitudinal from transverse optical modes is missing at Γ and rough near it.
Neutrons are strongly absorbed by natural B, and that absorption is left out.

Wall time and hardware
The phonons, the pair distributions and the neutron spectra together, in the learned potential, for S65 (24 atoms in the cell): 43 s on one H100 and 20 CPU cores, both shared with up to five other calculations.
